# More states and competing phases in DFT: MnAsTe4F

DFT here is VASP in r²SCAN+rVV10.

MnTe, as DFT relaxed it:
F-43m; a 6.355, b 6.355, c 6.355, α 90.0, β 90.0, γ 90.0
Mn 4a 0.000 0.000 0.000
Te 4c 0.250 0.250 0.250
Mn has 4 Te at 2.75 Å.

The relaxation of MnTe on the coarser k-mesh, printed by the script:
step  energy/eV  volume/Å³  force/(eV/Å)  pressure/GPa  cycles
   1   -42.2723     64.922             0        -0.427      21
   2  -42.27291     63.632             0         0.454      12
   3   -42.2734     64.164             0         0.083      14

VASP's OSZICAR for MnTe, on the final 6×6×6 k-mesh:
       N       E                     dE             d eps       ncg     rms          rms(c)
DAV:   1     0.752020204239E+02    0.75202E+02   -0.11898E+04  3008   0.839E+02
DAV:   2    -0.472591892932E+02   -0.12246E+03   -0.11791E+03  3024   0.277E+02
DAV:   3    -0.504152412274E+02   -0.31561E+01   -0.31527E+01  3120   0.388E+01
DAV:   4    -0.504506518608E+02   -0.35411E-01   -0.35408E-01  2480   0.335E+00
DAV:   5    -0.504524328766E+02   -0.17810E-02   -0.17810E-02  3472   0.736E-01
DAV:   6    -0.504524473324E+02   -0.14456E-04   -0.14456E-04  2576   0.593E-02    0.134E+01
DAV:   7    -0.418621920118E+02    0.85903E+01   -0.16339E+01  3104   0.714E+01    0.791E+00
DAV:   8    -0.421910262999E+02   -0.32883E+00   -0.42068E-01  3312   0.120E+01    0.452E+00
DAV:   9    -0.422658482756E+02   -0.74822E-01   -0.23620E-01  3184   0.668E+00    0.243E+00
DAV:  10    -0.422810996937E+02   -0.15251E-01   -0.24639E-01  2704   0.870E+00    0.105E+00
DAV:  11    -0.422795964094E+02    0.15033E-02   -0.80016E-03  2880   0.113E+00    0.876E-01
DAV:  12    -0.422795712348E+02    0.25175E-04   -0.61903E-04  2992   0.353E-01    0.664E-01
DAV:  13    -0.422789508280E+02    0.62041E-03   -0.45700E-03  2960   0.124E+00    0.150E-01
DAV:  14    -0.422790526490E+02   -0.10182E-03   -0.39756E-04  2816   0.332E-01    0.961E-02
DAV:  15    -0.422790287568E+02    0.23892E-04   -0.74961E-05  2944   0.997E-02    0.411E-02
DAV:  16    -0.422790339485E+02   -0.51918E-05   -0.86279E-06  2816   0.368E-02    0.304E-02
DAV:  17    -0.422790364944E+02   -0.25459E-05   -0.79680E-06  3168   0.550E-02    0.137E-02
DAV:  18    -0.422790376737E+02   -0.11793E-05   -0.22462E-07  2176   0.745E-03    0.737E-03
DAV:  19    -0.422790368971E+02    0.77666E-06   -0.35916E-07  1760   0.917E-03    0.540E-03
DAV:  20    -0.422790373601E+02   -0.46303E-06   -0.48099E-08  1520   0.242E-03
   1 F= -.42279037E+02 E0= -.42279037E+02  d E =-.142230E-15  mag=     5.0000

MnTe2, as DFT relaxed it:
P-3m1; a 3.919, b 3.919, c 5.941, α 90.0, β 90.0, γ 120.0
Mn 1a 0.000 0.000 0.000
Te 2d 0.667 0.333 0.254
Mn has 6 Te at 2.72 Å.

The relaxation of MnTe2 on the coarser k-mesh, printed by the script:
step  energy/eV  volume/Å³  force/(eV/Å)  pressure/GPa  cycles
   1  -67.71896      85.77        0.1371        -0.669      22
   2   -67.7345     84.055        0.1613        -0.338      14
   3  -67.76444     81.318        0.1734        -0.023      15
   4  -67.77552     78.762        0.0982         0.383      13
   5  -67.77889     79.039        0.0208         0.002      12
   6  -67.77899     79.008        0.0025         0.056      12

VASP's OSZICAR for MnTe2, on the final 10×10×6 k-mesh:
       N       E                     dE             d eps       ncg     rms          rms(c)
DAV:   1     0.126587055909E+03    0.12659E+03   -0.14029E+04 14824   0.104E+03
DAV:   2    -0.700513963155E+02   -0.19664E+03   -0.18571E+03 14848   0.365E+02
DAV:   3    -0.793750203156E+02   -0.93236E+01   -0.92423E+01 15000   0.873E+01
DAV:   4    -0.794770054310E+02   -0.10199E+00   -0.10193E+00 13432   0.672E+00
DAV:   5    -0.794828619600E+02   -0.58565E-02   -0.58563E-02 12512   0.141E+00
DAV:   6    -0.794830441247E+02   -0.18216E-03   -0.18216E-03 15680   0.425E-01    0.210E+01
DAV:   7    -0.675356332820E+02    0.11947E+02   -0.23875E+01 13720   0.110E+02    0.998E+00
DAV:   8    -0.676109069057E+02   -0.75274E-01   -0.35341E+00 14816   0.366E+01    0.632E+00
DAV:   9    -0.676631967382E+02   -0.52290E-01   -0.16980E-01 15000   0.720E+00    0.491E+00
DAV:  10    -0.677321888238E+02   -0.68992E-01   -0.47196E-01 14528   0.100E+01    0.174E+00
DAV:  11    -0.677596195582E+02   -0.27431E-01   -0.29097E-02 14328   0.243E+00    0.123E+00
DAV:  12    -0.677727054759E+02   -0.13086E-01   -0.12151E-02 14256   0.337E+00    0.555E-01
DAV:  13    -0.677757817135E+02   -0.30762E-02   -0.35229E-03 14504   0.130E+00    0.203E-01
DAV:  14    -0.677760940572E+02   -0.31234E-03   -0.12509E-03 14552   0.445E-01    0.935E-02
DAV:  15    -0.677760442363E+02    0.49821E-04   -0.31080E-04 15016   0.338E-01    0.549E-02
DAV:  16    -0.677760516679E+02   -0.74316E-05   -0.42401E-05 14760   0.852E-02    0.303E-02
DAV:  17    -0.677760550560E+02   -0.33881E-05   -0.15111E-05 14464   0.760E-02    0.156E-02
DAV:  18    -0.677760636457E+02   -0.85897E-05   -0.54613E-06 14088   0.515E-02    0.717E-03
DAV:  19    -0.677760671111E+02   -0.34654E-05   -0.12173E-06  7136   0.317E-02    0.244E-03
DAV:  20    -0.677760677395E+02   -0.62844E-06   -0.48456E-07  7000   0.908E-03
   1 F= -.67776068E+02 E0= -.67772739E+02  d E =-.665813E-02  mag=     3.1771

As, as DFT relaxed it:
R-3m; a 3.765, b 3.765, c 10.654, α 90.0, β 90.0, γ 120.0
As 6c 0.667 0.333 0.107
As has 3 neighbours at 2.52 Å.

The relaxation of As on the coarser k-mesh, printed by the script:
step  energy/eV  volume/Å³  force/(eV/Å)  pressure/GPa  cycles
   1  -28.56743     53.835         0.052        -0.866       7
   2  -28.57091     52.757        0.0547        -0.696      10
   3  -28.58161     50.189        0.0184        -0.223      10
   4  -28.59091      47.61         0.087         0.867      10
   5   -28.5982      45.72        0.1138         1.382       9
   6  -28.60443     43.448        0.2173         2.552       9
   7  -28.60321     41.484        0.2515         3.459      10
   8  -28.62033     43.375        0.0871         1.127      10
   9  -28.62284     43.592        0.0135         0.101      10

VASP's OSZICAR for As, on the final 12×11×9 k-mesh:
       N       E                     dE             d eps       ncg     rms          rms(c)
DAV:   1    -0.286180986861E+02   -0.28618E+02   -0.84288E-01 38432   0.865E+00    0.654E-01
DAV:   2    -0.286157243301E+02    0.23744E-02   -0.13935E-02 43520   0.154E+00    0.367E-01
DAV:   3    -0.286148941070E+02    0.83022E-03   -0.35012E-03 51388   0.875E-01    0.461E-02
DAV:   4    -0.286148604244E+02    0.33683E-04   -0.27588E-04 43832   0.227E-01    0.287E-02
DAV:   5    -0.286148395943E+02    0.20830E-04   -0.45691E-05 48408   0.132E-01    0.481E-03
DAV:   6    -0.286148386883E+02    0.90595E-06   -0.31077E-06 38240   0.209E-02    0.198E-03
DAV:   7    -0.286148377609E+02    0.92741E-06   -0.15818E-07 23640   0.617E-03    0.304E-04
DAV:   8    -0.286148378289E+02   -0.68020E-07   -0.44594E-08 20396   0.239E-03
   1 F= -.28614838E+02 E0= -.28614493E+02  d E =-.690301E-03

Mn3Te4, as DFT relaxed it:
C2/m; a 14.230, b 4.096, c 7.034, α 90.0, β 117.9, γ 90.0
Mn 2a 0.000 0.000 0.000
Mn 4i 0.263 0.000 0.284
Te 4i 0.365 0.000 0.024
Te 4i 0.115 0.000 0.448
Mn has 6 Te at 2.78–2.92 Å.

The relaxation of Mn3Te4 on the coarser k-mesh, printed by the script:
step   energy/eV  volume/Å³  force/(eV/Å)  pressure/GPa  cycles
   1  -152.44016    184.935         0.076        -0.963      22
   2  -152.44456     181.25        0.0889        -0.053      14
   3  -152.46451    180.027        0.0387         0.377      12
   4  -152.46691    181.144        0.0363         -0.02      13
   5  -152.46802    181.075        0.0116         0.032      14

VASP's OSZICAR for Mn3Te4, on the final 9×6×5 k-mesh:
       N       E                     dE             d eps       ncg     rms          rms(c)
DAV:   1     0.867235052814E+03    0.86724E+03   -0.36103E+04 39880   0.189E+03
DAV:   2    -0.753928234635E+02   -0.94263E+03   -0.89787E+03 47840   0.974E+02
DAV:   3    -0.171657042297E+03   -0.96264E+02   -0.90241E+02 50024   0.321E+02
DAV:   4    -0.179617208117E+03   -0.79602E+01   -0.71930E+01 47912   0.722E+01
DAV:   5    -0.180539481790E+03   -0.92227E+00   -0.83861E+00 50704   0.324E+01
DAV:   6    -0.180663070896E+03   -0.12359E+00   -0.11813E+00 45200   0.686E+00    0.280E+01
DAV:   7    -0.150474635557E+03    0.30188E+02   -0.53939E+01 38360   0.166E+02    0.159E+01
DAV:   8    -0.151968635065E+03   -0.14940E+01   -0.52752E+00 47376   0.356E+01    0.944E+00
DAV:   9    -0.152370189808E+03   -0.40155E+00   -0.40234E-01 46128   0.976E+00    0.579E+00
DAV:  10    -0.152428131183E+03   -0.57941E-01   -0.27552E-01 44400   0.787E+00    0.335E+00
DAV:  11    -0.152455596613E+03   -0.27465E-01   -0.10028E-01 45960   0.527E+00    0.155E+00
DAV:  12    -0.152464932483E+03   -0.93359E-02   -0.33097E-02 40696   0.414E+00    0.700E-01
DAV:  13    -0.152463438143E+03    0.14943E-02   -0.50015E-03 47912   0.144E+00    0.452E-01
DAV:  14    -0.152463137665E+03    0.30048E-03   -0.21155E-03 45336   0.427E-01    0.178E-01
DAV:  15    -0.152462916441E+03    0.22122E-03   -0.33585E-04 44776   0.436E-01    0.961E-02
DAV:  16    -0.152462893586E+03    0.22856E-04   -0.43424E-05 43960   0.130E-01    0.579E-02
DAV:  17    -0.152462788144E+03    0.10544E-03   -0.14304E-05 32328   0.903E-02    0.288E-02
DAV:  18    -0.152462757139E+03    0.31005E-04   -0.87103E-06 30560   0.768E-02    0.826E-03
DAV:  19    -0.152462767030E+03   -0.98901E-05   -0.50007E-06 21984   0.420E-02    0.597E-03
DAV:  20    -0.152462769255E+03   -0.22258E-05   -0.16966E-06 19808   0.321E-02    0.343E-03
DAV:  21    -0.152462771204E+03   -0.19489E-05   -0.10899E-06 19568   0.296E-02
   1 F= -.15246277E+03 E0= -.15245596E+03  d E =-.136177E-01  mag=    13.0066

Mn5Te8, as DFT relaxed it:
C2/m; a 12.209, b 8.031, c 9.157, α 90.0, β 130.8, γ 90.0
Mn 4h 0.500 0.766 0.500
Mn 4i 0.266 0.000 0.012
Mn 2a 0.000 0.000 0.000
Te 4i 0.550 0.000 0.333
Te 8j 0.708 0.749 0.172
Te 4i 0.527 0.500 0.329
Mn has 6 Te at 2.71–2.83 Å.

The relaxation of Mn5Te8 on the coarser k-mesh, printed by the script:
step   energy/eV  volume/Å³  force/(eV/Å)  pressure/GPa  cycles
   1  -288.05449    347.146        0.0779        -0.727      21
   2  -288.06493    340.227        0.1118         0.065      14
   3  -288.08065    339.503        0.0179         0.087      11
   4  -288.08095    340.061         0.006         0.019      14

VASP's OSZICAR for Mn5Te8, on the final 6×6×5 k-mesh:
       N       E                     dE             d eps       ncg     rms          rms(c)
DAV:   1     0.210090599850E+04    0.21009E+04   -0.57040E+04 39256   0.186E+03
DAV:   2     0.883398543418E+02   -0.20126E+04   -0.19270E+04 53792   0.110E+03
DAV:   3    -0.276842176382E+03   -0.36518E+03   -0.33696E+03 60408   0.555E+02
DAV:   4    -0.330429260905E+03   -0.53587E+02   -0.48471E+02 60736   0.262E+02
DAV:   5    -0.337986332242E+03   -0.75571E+01   -0.67131E+01 58952   0.965E+01
DAV:   6    -0.339530949125E+03   -0.15446E+01   -0.13800E+01 59976   0.260E+01    0.406E+01
DAV:   7    -0.283852976680E+03    0.55678E+02   -0.10835E+02 45704   0.181E+02    0.211E+01
DAV:   8    -0.287106373580E+03   -0.32534E+01   -0.14118E+01 54952   0.403E+01    0.128E+01
DAV:   9    -0.287848388093E+03   -0.74201E+00   -0.11785E+00 55480   0.150E+01    0.841E+00
DAV:  10    -0.287993088141E+03   -0.14470E+00   -0.74553E-01 52784   0.112E+01    0.425E+00
DAV:  11    -0.288067217690E+03   -0.74130E-01   -0.16124E-01 53256   0.707E+00    0.244E+00
DAV:  12    -0.288091004435E+03   -0.23787E-01   -0.71929E-02 49696   0.498E+00    0.793E-01
DAV:  13    -0.288093360290E+03   -0.23559E-02   -0.86247E-03 52904   0.222E+00    0.472E-01
DAV:  14    -0.288093068894E+03    0.29140E-03   -0.34067E-03 53632   0.707E-01    0.277E-01
DAV:  15    -0.288092500018E+03    0.56888E-03   -0.20595E-03 49968   0.883E-01    0.153E-01
DAV:  16    -0.288092475092E+03    0.24926E-04   -0.33319E-04 55568   0.395E-01    0.656E-02
DAV:  17    -0.288092502645E+03   -0.27553E-04   -0.50304E-05 44168   0.115E-01    0.412E-02
DAV:  18    -0.288092510225E+03   -0.75803E-05   -0.86785E-06 28360   0.470E-02    0.176E-02
DAV:  19    -0.288092511683E+03   -0.14583E-05   -0.44283E-06 24632   0.485E-02
   1 F= -.28809251E+03 E0= -.28808150E+03  d E =-.220294E-01  mag=    19.1087

MnTe4As2, as DFT relaxed it:
R-3m; a 4.076, b 4.076, c 39.551, α 90.0, β 90.0, γ 120.0
Mn 3a 0.000 0.000 0.000
Te 6c 0.000 0.000 0.129
Te 6c 0.000 0.000 0.292
As 6c 0.333 0.667 0.089
Mn has 6 Te at 2.86 Å; As has 6 Te at 2.82–3.04 Å.

The relaxation of MnTe4As2 on the coarser k-mesh, printed by the script:
step   energy/eV  volume/Å³  force/(eV/Å)  pressure/GPa  cycles
   1  -146.62176    193.393        0.1253        -0.498      26
   2  -146.62989    189.542        0.0856        -0.045      14
   3  -146.63185    189.566        0.0158         0.074      12
   4  -146.63208    189.723        0.0052         0.025      12

VASP's OSZICAR for MnTe4As2, on the final 7×7×2 k-mesh:
       N       E                     dE             d eps       ncg     rms          rms(c)
DAV:   1     0.791304505389E+03    0.79130E+03   -0.30302E+04  9840   0.482E+03
DAV:   2     0.159136287535E+02   -0.77539E+03   -0.72937E+03  8752   0.158E+03
DAV:   3    -0.146516367667E+03   -0.16243E+03   -0.15566E+03  9744   0.341E+02
DAV:   4    -0.161428669984E+03   -0.14912E+02   -0.14591E+02 10056   0.888E+01
DAV:   5    -0.161958422570E+03   -0.52975E+00   -0.52510E+00  8040   0.173E+01
DAV:   6    -0.162014841911E+03   -0.56419E-01   -0.56367E-01 10456   0.626E+00    0.259E+01
DAV:   7    -0.148831359735E+03    0.13183E+02   -0.70647E+01  9768   0.104E+02    0.268E+01
DAV:   8    -0.145671983539E+03    0.31594E+01   -0.20801E+01 10528   0.985E+01    0.142E+01
DAV:   9    -0.145910230391E+03   -0.23825E+00   -0.11891E+00  9504   0.119E+01    0.113E+01
DAV:  10    -0.146559097219E+03   -0.64887E+00   -0.11558E+00  9296   0.203E+01    0.485E+00
DAV:  11    -0.146566236031E+03   -0.71388E-02   -0.85702E-01  9752   0.154E+01    0.442E+00
DAV:  12    -0.146615909496E+03   -0.49673E-01   -0.13056E-01  8920   0.395E+00    0.317E+00
DAV:  13    -0.146625732090E+03   -0.98226E-02   -0.14702E-02  9656   0.150E+00    0.261E+00
DAV:  14    -0.146655489213E+03   -0.29757E-01   -0.41151E-02  9696   0.490E+00    0.984E-01
DAV:  15    -0.146657489085E+03   -0.19999E-02   -0.23456E-02  9328   0.324E+00    0.245E-01
DAV:  16    -0.146657315345E+03    0.17374E-03   -0.16761E-03  9912   0.387E-01    0.224E-01
DAV:  17    -0.146656886734E+03    0.42861E-03   -0.81834E-04 10200   0.797E-01    0.852E-02
DAV:  18    -0.146656814724E+03    0.72011E-04   -0.17169E-04  9776   0.889E-02    0.632E-02
DAV:  19    -0.146656672770E+03    0.14195E-03   -0.49127E-05  9216   0.807E-02    0.383E-02
DAV:  20    -0.146656649675E+03    0.23095E-04   -0.13317E-05  7528   0.324E-02    0.231E-02
DAV:  21    -0.146656661048E+03   -0.11373E-04   -0.26960E-06  4656   0.314E-02    0.109E-02
DAV:  22    -0.146656666986E+03   -0.59382E-05   -0.11538E-06  4080   0.297E-02    0.637E-03
DAV:  23    -0.146656673091E+03   -0.61050E-05   -0.18026E-06  4240   0.291E-02    0.394E-03
DAV:  24    -0.146656674123E+03   -0.10318E-05   -0.14507E-06  4192   0.162E-02
   1 F= -.14665667E+03 E0= -.14665667E+03  d E =-.781415E-11  mag=     4.9998
